# HSE06 under pressure for F3-1: Th4Sc2Pd2O13

Its self-consistent runs, the preliminary ones and those for corrections included. Energies and band edges depend on the cutoff and k-points, and different programs and functionals share no zero. A gap that is reported also takes in k-points off these meshes
| Program | Functional | Cutoff (eV) | Cell | Å³/atom | k-points | Energy (eV) | Band edges on its mesh (eV) | Pressure (GPa) | Largest force (eV/Å) |
| --- | --- | --- | --- | --- | --- | --- | --- | --- | --- |
| Our DFT code | r2scan+rvv10 | 500 | Pd2Sc2Th4O13 | 13.325 | 48 | −78636.52982 | 11.8216 14.1748 | −0.309 | 0.0014 |
| Our DFT code | r2scan+rvv10 | 500 | Pd2Sc2Th4O13 | 13.459 | 48 | −78636.49330 | 11.6407 13.9539 | −2.220 | 0.0006 |
| Our DFT code | r2scan+rvv10 | 500 | Pd2Sc2Th4O13 | 13.459 | 48 | −78636.50456 | 11.6824 14.0197 | −1.833 | 0.0018 |
| Our DFT code | r2scan+rvv10 | 500 | Pd2Sc2Th4O13 | 13.459 | 48 | −78636.50251 | 11.6504 14.0055 | −1.874 | 0.0016 |
| Our DFT code | r2scan+rvv10 | 500 | Pd2Sc2Th4O13 | 13.325 | 48 | −78636.51826 | 11.8261 14.1840 | −0.264 | 0.0009 |
| Our DFT code | r2scan+rvv10 | 500 | Pd2Sc2Th4O13 | 13.061 | 48 | −78636.48179 | 12.1465 14.5248 | 3.142 | 0.0008 |
| Our DFT code | r2scan+rvv10 | 500 | Pd2Sc2Th4O13 | 13.594 | 48 | −78636.46178 | 11.5048 13.8311 | −3.491 | 0.0005 |
| Our DFT code | hse06 | 500 | Pd2Sc2Th4O13 | 13.325 | 13 | −78574.10937 | 10.9753 14.8104 |  |  |
| Our DFT code | r2scan+rvv10 | 500 | Pd2Sc2Th4O13 | 13.061 | 13 | −78636.48179 | 12.1455 14.5102 |  |  |
| Our DFT code | r2scan+rvv10 | 500 | Pd2Sc2Th4O13 | 13.325 | 13 | −78636.52988 | 11.8189 14.1607 |  |  |
| Our DFT code | r2scan+rvv10 | 500 | Pd2Sc2Th4O13 | 13.594 | 13 | −78636.46177 | 11.5006 13.8172 |  |  |
| Our DFT code | hse06 | 500 | Pd2Sc2Th4O13 | 13.061 | 13 | −78574.04879 | 11.3003 15.1559 |  |  |
| Our DFT code | hse06 | 500 | Pd2Sc2Th4O13 | 13.325 | 13 | −78574.11062 | 10.9728 14.8086 |  |  |
| Our DFT code | hse06 | 500 | Pd2Sc2Th4O13 | 13.594 | 13 | −78574.05714 | 10.6537 14.4672 |  |  |
